# The study of self-trapping for S3: Mg3Ga2B4O12

Its other runs
| Program | Run | Functional | Cutoff or basis | Atoms | k-mesh | Energy (eV) | Levels round the gap (eV) |
| --- | --- | --- | --- | --- | --- | --- | --- |
| VASP | supercell | pbesol | 420 eV | 84 | one point | −616.84541 | 2.398 2.507 7.280 7.982 |
| VASP | supercell | r2scan+rvv10 | 420 eV | 84 | one point | −753.28378 | 2.655 2.765 8.360 9.111 |
| VASP | neutral supercell distorted for a carrier | pbesol | 420 eV | 84 | one point | −616.01531 | 3.060 3.782 7.273 7.933 |
| VASP | neutral supercell distorted for a carrier | pbesol | 420 eV | 84 | one point | −615.88938 | 2.824 3.535 7.227 7.935 |
| VASP | neutral supercell distorted for a carrier | pbesol | 420 eV | 84 | one point | −616.04267 | 2.931 3.727 7.264 7.949 |
| VASP | neutral supercell distorted for a carrier | pbesol | 420 eV | 84 | one point | −616.05287 | 3.032 3.742 7.269 7.930 |
| VASP | neutral supercell distorted for a carrier | pbesol | 420 eV | 84 | one point | −615.99850 | 2.640 3.240 7.277 7.975 |
| VASP | neutral supercell distorted for a carrier | r2scan+rvv10 | 420 eV | 84 | one point | −752.39862 | 3.435 4.149 8.359 9.061 |
| VASP | supercell | pbesol | 420 eV | 84 | one point | −616.84416 | 2.396 2.505 7.282 7.983 |
| VASP | neutral supercell distorted for a carrier | pbesol | 420 eV | 84 | one point | −616.45367 | 2.889 2.929 7.280 7.941 |
| VASP | neutral supercell distorted for a carrier | pbesol | 420 eV | 84 | one point | −616.39147 | 3.007 3.060 7.278 7.943 |
| VASP | neutral supercell distorted for a carrier | pbesol | 420 eV | 84 | one point | −616.71218 | 2.597 2.734 7.281 7.964 |
| VASP | neutral supercell distorted for a carrier | pbesol | 420 eV | 84 | one point | −616.24836 | 2.793 3.437 7.262 7.947 |
| VASP | neutral supercell distorted for a carrier | r2scan+rvv10 | 420 eV | 84 | one point | −752.66828 | 3.082 3.731 8.351 9.077 |
